# A search for the full decomposition for F1-1: Ce2CuSi3S9F

Its self-consistent runs, the preliminary ones and those for corrections included. Energies and band edges depend on the program, functional, cutoff and k-points. VASP's pressures are less well converged than its energies
| Program | Functional | Cutoff (eV) | Cell | Å³/atom | k-points | Energy (eV) | Pressure (GPa) | Largest force (eV/Å) |
| --- | --- | --- | --- | --- | --- | --- | --- | --- |
| VASP | r2scan+rvv10 (spin) | 500 | Cu16Si4 | 11.700 | 4 | −205.63781 |  | 0.0251 |
| VASP | r2scan+rvv10 | 600 | Cu16Si4 | 11.543 | 6 | −205.21477 | 0.151 | 0.0025 |
| VASP | r2scan+rvv10 (spin) | 500 | Cu16Si4 | 11.543 | 11 | −205.45638 |  | 0.2121 |
| VASP | r2scan+rvv10 | 500 | Cu16Si4 | 11.543 | 11 | −205.45639 |  | 0.2121 |
| VASP | r2scan+rvv10 | 600 | Cu16Si4 | 11.543 | 22 | −205.35498 | −0.028 | 0.1921 |
| VASP | r2scan+rvv10 (spin) | 500 | Si4S8 | 24.853 | 9 | −106.35600 |  | 0.0833 |
| VASP | r2scan+rvv10 | 600 | Si4S8 | 22.899 | 6 | −106.43515 | 0.018 | 0.0068 |
| VASP | r2scan+rvv10 | 600 | Si4S8 | 22.821 | 7 | −106.44437 | 0.019 | 0.0027 |
| VASP | r2scan+rvv10 | 600 | Si4S8 | 22.821 | 28 | −106.44898 | 0.081 | 0.0061 |
| VASP | r2scan+rvv10 (spin) | 500 | Cu5Si2S7 | 17.419 | 11 | −132.75445 |  | 0.1112 |
| VASP | r2scan+rvv10 | 600 | Cu5Si2S7 | 17.182 | 12 | −132.78664 | 0.004 | 0.0155 |
| VASP | r2scan+rvv10 (spin) | 500 | Cu5Si2S7 | 17.182 | 35 | −132.77059 |  | 0.0468 |
| VASP | r2scan+rvv10 | 500 | Cu5Si2S7 | 17.182 | 35 | −132.77059 |  | 0.0463 |
| VASP | r2scan+rvv10 | 600 | Cu5Si2S7 | 17.182 | 58 | −132.75228 | 0.090 | 0.0596 |
| VASP | r2scan+rvv10 (spin) | 500 | Ce6Si2Cu2S14 | 22.105 | 6 | −375.72164 |  | 0.1084 |
| VASP | r2scan+rvv10 (spin) | 600 | Ce6Si2Cu2S14 | 21.690 | 6 | −375.81417 | −0.012 | 0.0063 |
| VASP | r2scan+rvv10 (spin) | 600 | Ce6Si2Cu2S14 | 21.690 | 16 | −375.81112 | 0.152 | 0.0043 |
| VASP | r2scan+rvv10 | 500 | Ce6Si2Cu2S14 | 21.690 | 9 | −372.20827 |  | 0.2024 |
| VASP | r2scan+rvv10 (spin) | 500 | Ce6Si2Cu2S14 | 21.690 | 9 | −375.77816 |  | 0.0119 |
| VASP | r2scan+rvv10 (spin) | 500 | Ce6Si2Cu2S14 | 21.690 | 9 | −375.77586 |  | 0.0332 |
| VASP | r2scan+rvv10 (spin) | 500 | Ce6Si2Cu2S14 | 21.690 | 15 | −375.77693 |  | 0.0307 |
| VASP | r2scan+rvv10 (spin) | 600 | Ce6Si2Cu2S14 | 21.690 | 9 | −375.80695 | 0.113 | 0.0061 |
| VASP | r2scan+rvv10 (spin) | 500 | Si2S4 | 27.699 | 11 | −53.10317 |  | 0.0246 |
| VASP | r2scan+rvv10 | 600 | Si2S4 | 24.279 | 8 | −53.18074 | 0.004 | 0.0025 |
| VASP | r2scan+rvv10 | 600 | Si2S4 | 24.246 | 8 | −53.18081 | 0.006 | 0.0011 |
| VASP | r2scan+rvv10 | 600 | Si2S4 | 24.246 | 30 | −53.17896 | 0.072 | 0.0045 |
| VASP | r2scan+rvv10 (spin) | 500 | Si4Cu10S14 | 17.481 | 6 | −265.29824 |  | 0.1703 |
| VASP | r2scan+rvv10 | 600 | Si4Cu10S14 | 17.214 | 11 | −265.29843 | 0.005 | 0.0203 |
| VASP | r2scan+rvv10 (spin) | 500 | Si4Cu10S14 | 17.214 | 18 | −265.31546 |  | 0.0292 |
| VASP | r2scan+rvv10 | 500 | Si4Cu10S14 | 17.214 | 18 | −265.31547 |  | 0.0284 |
| VASP | r2scan+rvv10 | 600 | Si4Cu10S14 | 17.214 | 36 | −265.28272 | 0.033 | 0.0246 |
| VASP | r2scan+rvv10 (spin) | 500 | Ce2Si4 | 20.233 | 12 | −100.00142 |  | 0.0758 |
| VASP | r2scan+rvv10 (spin) | 600 | Ce2Si4 | 19.593 | 12 | −100.03290 | 0.180 | 0.0087 |
| VASP | r2scan+rvv10 (spin) | 600 | Ce2Si4 | 19.893 | 12 | −100.02975 | 0.004 | 0.0110 |
| VASP | r2scan+rvv10 (spin) | 500 | Ce2Si4 | 19.593 | 30 | −100.01316 |  | 0.0263 |
| VASP | r2scan+rvv10 | 500 | Ce2Si4 | 19.593 | 30 | −100.01276 |  | 0.0397 |
| VASP | r2scan+rvv10 (spin) | 600 | Ce2Si4 | 19.593 | 48 | −100.10962 | 2.503 | 0.0667 |
| VASP | r2scan+rvv10 (spin) | 600 | Ce2Si4 | 19.609 | 48 | −100.02414 | 0.000 | 0.0026 |
| VASP | r2scan+rvv10 (spin) | 600 | Ce2Si4 | 19.621 | 48 | −100.02411 | −0.067 | 0.0037 |
| VASP | r2scan+rvv10 (spin) | 500 | Ce8Si12Cu4 | 20.395 | 8 | −409.17120 |  | 0.1160 |
| VASP | r2scan+rvv10 (spin) | 600 | Ce8Si12Cu4 | 20.056 | 8 | −409.23703 | 0.022 | 0.0134 |
| VASP | r2scan+rvv10 | 500 | Ce8Si12Cu4 | 20.056 | 16 | −408.11768 |  | 0.0789 |
| VASP | r2scan+rvv10 (spin) | 500 | Ce8Si12Cu4 | 20.056 | 16 | −409.27358 |  | 0.0281 |
| VASP | r2scan+rvv10 (spin) | 500 | Ce8Si12Cu4 | 20.056 | 16 | −409.02155 |  | 0.0535 |
| VASP | r2scan+rvv10 (spin) | 500 | Ce8Si12Cu4 | 20.056 | 16 | −408.89229 |  | 0.0673 |
| VASP | r2scan+rvv10 (spin) | 500 | Ce8Si12Cu4 | 20.056 | 16 | −409.02282 |  | 0.0937 |
| VASP | r2scan+rvv10 (spin) | 500 | Ce8Si12Cu4 | 20.056 | 16 | −409.13193 |  | 0.0407 |
| VASP | r2scan+rvv10 (spin) | 500 | Ce8Si12Cu4 | 20.056 | 16 | −409.23929 |  | 0.0266 |
| VASP | r2scan+rvv10 (spin) | 500 | Ce8Si12Cu4 | 20.056 | 16 | −409.04962 |  | 0.0505 |
| VASP | r2scan+rvv10 (spin) | 600 | Ce8Si12Cu4 | 20.056 | 27 | −409.29758 | −0.107 | 0.0309 |
| VASP | r2scan+rvv10 (spin) | 500 | Ce2Si4Cu2 | 17.630 | 14 | −122.16009 |  | 0.1124 |
| VASP | r2scan+rvv10 (spin) | 600 | Ce2Si4Cu2 | 17.703 | 18 | −122.37852 | −0.016 | 0.0094 |
| VASP | r2scan+rvv10 | 500 | Ce2Si4Cu2 | 17.703 | 42 | −122.08847 |  | 0.1814 |
| VASP | r2scan+rvv10 (spin) | 500 | Ce2Si4Cu2 | 17.703 | 42 | −122.35021 |  | 0.0305 |
| VASP | r2scan+rvv10 (spin) | 500 | Ce2Si4Cu2 | 17.703 | 42 | −122.33452 |  | 0.0904 |
| VASP | r2scan+rvv10 (spin) | 500 | Ce4Si8Cu4 | 17.703 | 50 | −244.17181 |  | 0.1806 |
| VASP | r2scan+rvv10 (spin) | 500 | Ce2Si4Cu2 | 17.703 | 48 | −122.35799 |  | 0.0246 |
| VASP | r2scan+rvv10 (spin) | 500 | Ce4Si8Cu4 | 17.703 | 28 | −244.17881 |  | 0.1868 |
| VASP | r2scan+rvv10 (spin) | 500 | Ce2Si4Cu2 | 17.703 | 43 | −122.10165 |  | 0.1473 |
| VASP | r2scan+rvv10 (spin) | 500 | Ce2Si4Cu2 | 17.703 | 43 | −122.16670 |  | 0.1246 |
| VASP | r2scan+rvv10 (spin) | 500 | Ce4Si8Cu4 | 17.703 | 30 | −244.38997 |  | 0.1307 |
| VASP | r2scan+rvv10 (spin) | 500 | Ce4Si8Cu4 | 17.703 | 30 | −244.17650 |  | 0.1823 |
| VASP | r2scan+rvv10 (spin) | 500 | Ce4Si8Cu4 | 17.703 | 28 | −244.18263 |  | 0.1850 |
| VASP | r2scan+rvv10 (spin) | 500 | Ce4Si8Cu4 | 17.703 | 29 | −244.70815 |  | 0.0289 |
| VASP | r2scan+rvv10 (spin) | 600 | Ce4Si8Cu4 | 17.703 | 50 | −244.19392 | −1.597 | 0.1346 |
| VASP | r2scan+rvv10 (spin) | 600 | Ce4Si8Cu4 | 17.703 | 50 | −244.18402 | 1.239 | 0.1719 |
| VASP | r2scan+rvv10 (spin) | 600 | Ce4Si8Cu4 | 17.656 | 50 | −244.69802 | −0.021 | 0.0154 |
